# A pull to the peak of the stress for S16: KGdAl8O14

Its self-consistent runs, the preliminary ones and those for corrections included. Energies and band edges depend on the cutoff and k-points, and different programs and functionals share no zero. A gap that is reported also takes in k-points off these meshes
| Program | Functional | Cutoff (eV) | Cell | Å³/atom | k-points | Energy (eV) | Band edges on its mesh (eV) | Pressure (GPa) | Largest force (eV/Å) |
| --- | --- | --- | --- | --- | --- | --- | --- | --- | --- |
| Our DFT code | r2scan+rvv10 (spin) | 500 | K1Gd1Al8O14 | 9.648 | 20 | −23203.15132 | 8.4912 12.1798 | 0.264 | 0.0424 |
| Our DFT code | r2scan+rvv10 (spin) | 500 | K1Gd1Al8O14 | 9.660 | 20 | −23203.15181 | 8.4744 12.1588 | −0.012 | 0.0041 |
| Our DFT code | r2scan+rvv10 (spin) | 500 | K1Gd1Al8O14 | 9.660 | 64 | −23203.15189 | 8.4744 12.1584 | −0.012 | 0.0041 |
| Our DFT code | r2scan+rvv10 (spin) | 500 | K1Gd1Al8O14 | 9.702 | 26 | −23203.12569 | 8.3419 12.1221 | −0.678 | 0.0006 |
| Our DFT code | r2scan+rvv10 (spin) | 500 | K1Gd1Al8O14 | 9.810 | 26 | −23203.10247 | 8.2186 11.9252 | −2.880 | 0.0013 |
| Our DFT code | r2scan+rvv10 (spin) | 500 | K1Gd1Al8O14 | 9.788 | 26 | −23203.11582 | 8.2408 11.9898 | −2.251 | 0.0005 |
| Our DFT code | r2scan+rvv10 (spin) | 500 | K1Gd1Al8O14 | 9.702 | 26 | −23203.11431 | 8.3451 12.1088 | −0.703 | 0.0006 |
| Our DFT code | r2scan+rvv10 (spin) | 500 | K1Gd1Al8O14 | 9.725 | 26 | −23203.12790 | 8.3136 12.0883 | −1.101 | 0.0006 |
| Our DFT code | r2scan+rvv10 (spin) | 500 | K1Gd1Al8O14 | 9.918 | 26 | −23202.79355 | 7.9464 11.8979 | −3.860 | 0.0113 |
| Our DFT code | r2scan+rvv10 (spin) | 500 | K1Gd1Al8O14 | 9.924 | 26 | −23202.79369 | 7.9399 11.8873 | −3.983 | 0.0068 |
| Our DFT code | r2scan+rvv10 (spin) | 500 | K1Gd1Al8O14 | 10.180 | 26 | −23201.86370 | 7.4928 11.6799 | −6.376 | 0.0070 |
| Our DFT code | r2scan+rvv10 (spin) | 500 | K1Gd1Al8O14 | 10.196 | 26 | −23201.86801 | 7.4666 11.6619 | −6.552 | 0.0057 |
| Our DFT code | r2scan+rvv10 (spin) | 500 | K1Gd1Al8O14 | 10.199 | 26 | −23201.86927 | 7.4580 11.6622 | −6.548 | 0.0085 |
| Our DFT code | r2scan+rvv10 (spin) | 500 | K1Gd1Al8O14 | 10.465 | 26 | −23200.77612 | 6.9880 11.5534 | −5.179 | 0.0011 |
| Our DFT code | r2scan+rvv10 (spin) | 500 | K1Gd1Al8O14 | 10.520 | 26 | −23200.79303 | 6.8877 11.4736 | −5.544 | 0.0126 |
| Our DFT code | r2scan+rvv10 (spin) | 500 | K1Gd1Al8O14 | 10.550 | 26 | −23200.79483 | 6.8376 11.4261 | −5.730 | 0.0065 |
| Our DFT code | r2scan+rvv10 (spin) | 500 | K1Gd1Al8O14 | 10.063 | 26 | −23202.38534 | 7.6960 11.7596 | −5.545 | 0.0095 |
| Our DFT code | r2scan+rvv10 (spin) | 500 | K1Gd1Al8O14 | 10.060 | 26 | −23202.38551 | 7.7009 11.7648 | −5.513 | 0.0100 |
| Our DFT code | r2scan+rvv10 (spin) | 500 | K1Gd1Al8O14 | 10.376 | 26 | −23201.30556 | 7.1368 11.5644 | −6.590 | 0.0052 |
| Our DFT code | r2scan+rvv10 (spin) | 500 | K1Gd1Al8O14 | 10.367 | 26 | −23201.31132 | 7.1486 11.5822 | −6.523 | 0.0093 |
| Our DFT code | r2scan+rvv10 (spin) | 500 | K1Gd1Al8O14 | 10.361 | 26 | −23201.31153 | 7.1574 11.5892 | −6.474 | 0.0069 |
| Our DFT code | r2scan+rvv10 (spin) | 500 | K1Gd1Al8O14 | 10.130 | 26 | −23202.13783 | 7.5800 11.7071 | −6.119 | 0.0084 |
